# Charges and bonding: Sr4Cu8Si5Se3O24, polymorph F2

Calculated with VASP (r²SCAN+rVV10, r²SCAN and HSE06).

The nominal charges in Sr4Cu8Si5Se3O24 are Sr +2, Cu +1, Si +4, Se +4 and O -2.

Charges and bonding of Sr4Cu8Si5Se3O24 in polymorph F2
Structure: F2-1 (P1), 44 atoms, standing for 100% of the weight at 300 K
That share includes any other orderings that were assigned to it
Method: Bader basins of the density in r²SCAN with rVV10, by critic2

Bader charges (e) and basin volumes (Å³), as each element's mean (± is the change with lighter settings and to HSE06, and at least 0.01)
Sr: +1.67 ± 0.01, nominal charge +2, volume 17.3, sites from +1.65 to +1.68
Si: +3.21 ± 0.02, nominal charge +4, volume 3.0, sites from +3.21 to +3.23
Cu: +0.62 ± 0.01, nominal charge +1, volume 15.2, sites from +0.56 to +0.67
Se: +1.93 ± 0.05, nominal charge +4, volume 15.3, sites from +1.92 to +1.95
O: -1.40 ± 0.01, nominal charge -2, volume 14.9, sites from -1.66 to -1.08
Nominal charges are assumed with the formula, for every polymorph alike, and need not be this structure's oxidation states

Hirshfeld charges (e), as each element's mean
Sr +0.37, Si +0.40, Cu +0.25, Se +0.47, O -0.29

Least density on the line between neighbours (e/Å³), as a mean, with their mean distance and the ELF there
Se–O: 1.38 at 1.72 Å, ELF 0.75
Si–O: 1.05 at 1.63 Å, ELF 0.80
Cu–O: 0.71 at 1.89 Å, ELF 0.20
Cu–Cu: 0.21 at 2.68 Å, ELF 0.17
Sr–O: 0.19 at 2.60 Å, ELF 0.06
Sr–Cu: 0.04 at 3.57 Å, ELF 0.02
Only the outer shell of Si counts in this ELF, which raises it beside that element even where a bond is ionic. A high value there doesn't show covalent bonding.

Range of the smooth density's electrostatic energy at the nuclei, among each element's sites (eV; not core levels: no exchange, correlation or one-centre terms)
Sr 0.40, Si 0.71, Cu 0.78, Se 0.29, O 1.96

Wall time and hardware
Rough PBE steps, only to start the orbitals (for the charges), in VASP at 600 eV, 44 atoms of F2-1 (P1), 10 k-points, 196 bands: 215 s on 16 CPU cores (AMD EPYC)
r²SCAN+rVV10, self-consistent (for the charges), in VASP at 600 eV, 44 atoms of F2-1 (P1), 10 k-points, 196 bands: 975 s on 16 CPU cores (AMD EPYC)
r²SCAN+rVV10, ELF of converged orbitals (for the charges), in VASP at 600 eV, 44 atoms of F2-1 (P1), 10 k-points, 196 bands: 12 s on 16 CPU cores (AMD EPYC)
Rough PBE steps, only to start the orbitals (for the charges' error bars), in VASP at 500 eV, 44 atoms of F2-1 (P1), 4 k-points, 195 bands: 48 s on 16 CPU cores (Intel(R) Xeon(R) Processor)
r²SCAN, self-consistent (for the charges' error bars), in VASP at 500 eV, 44 atoms of F2-1 (P1), 4 k-points, 195 bands: 95 s on 16 CPU cores (Intel(R) Xeon(R) Processor)
HSE06, self-consistent from converged r²SCAN orbitals (for the charges' error bars), in VASP at 500 eV, 44 atoms of F2-1 (P1), 4 k-points, 172 bands: 987 s on 16 CPU cores (Intel(R) Xeon(R) Processor)
Bader basins in critic2, 44 atoms of F2-1 (P1), grid 108×120×180: 8.3 s with 16 CPU threads (AMD EPYC)
Hirshfeld charges in critic2, 44 atoms of F2-1 (P1), grid 108×120×180: 17.0 s with 16 CPU threads (AMD EPYC)
